# A pull to the peak of the stress for F1-1: CoRe6Au

Its self-consistent runs, the preliminary ones and those for corrections included. Energies and band edges depend on the cutoff and k-points, and different programs and functionals share no zero
| Program | Functional | Cutoff (eV) | Cell | Å³/atom | k-points | Energy (eV) | Pressure (GPa) | Largest force (eV/Å) |
| --- | --- | --- | --- | --- | --- | --- | --- | --- |
| Our DFT code | r2scan+rvv10 | 500 | Re12Co2Au2 | 14.167 | 42 | −167117.54725 | 0.014 | 0.0066 |
| Our DFT code | r2scan+rvv10 | 500 | Re12Co2Au2 | 14.167 | 80 | −167117.54060 | 0.052 | 0.0415 |
| Our DFT code | r2scan+rvv10 | 500 | Re12Co2Au2 | 14.228 | 65 | −167117.50312 | −1.189 | 0.0003 |
| Our DFT code | r2scan+rvv10 | 500 | Re12Co2Au2 | 14.373 | 65 | −167117.46271 | −4.841 | 0.0002 |
| Our DFT code | r2scan+rvv10 | 500 | Re12Co2Au2 | 14.368 | 65 | −167117.46859 | −4.218 | 0.0018 |
| Our DFT code | r2scan+rvv10 | 500 | Re12Co2Au2 | 14.241 | 65 | −167117.50353 | −1.537 | 0.0005 |
| Our DFT code | r2scan+rvv10 | 500 | Re12Co2Au2 | 14.458 | 65 | −167117.06188 | −5.520 | 0.0050 |
| Our DFT code | r2scan+rvv10 | 500 | Re12Co2Au2 | 14.447 | 65 | −167117.06199 | −5.252 | 0.0099 |
| Our DFT code | r2scan+rvv10 | 500 | Re12Co2Au2 | 14.704 | 65 | −167115.91141 | −8.558 | 0.0059 |
| Our DFT code | r2scan+rvv10 | 500 | Re12Co2Au2 | 14.692 | 65 | −167115.91171 | −8.322 | 0.0006 |
| Our DFT code | r2scan+rvv10 | 500 | Re12Co2Au2 | 14.917 | 65 | −167114.47627 | −10.371 | 0.0018 |
| Our DFT code | r2scan+rvv10 | 500 | Re12Co2Au2 | 14.846 | 65 | −167114.48395 | −9.083 | 0.0054 |
| Our DFT code | r2scan+rvv10 | 500 | Re12Co2Au2 | 14.830 | 65 | −167114.48408 | −8.775 | 0.0010 |
| Our DFT code | r2scan+rvv10 | 500 | Re12Co2Au2 | 14.943 | 65 | −167113.23688 | −9.327 | 0.0090 |
| Our DFT code | r2scan+rvv10 | 500 | Re12Co2Au2 | 14.816 | 65 | −167113.25430 | −6.847 | 0.0035 |
| Our DFT code | r2scan+rvv10 | 500 | Re12Co2Au2 | 14.764 | 65 | −167115.20570 | −8.566 | 0.0031 |
| Our DFT code | r2scan+rvv10 | 500 | Re12Co2Au2 | 14.780 | 65 | −167115.20635 | −8.862 | 0.0097 |
| Our DFT code | r2scan+rvv10 | 500 | Re12Co2Au2 | 14.889 | 65 | −167113.82192 | −9.093 | 0.0045 |
| Our DFT code | r2scan+rvv10 | 500 | Re12Co2Au2 | 14.831 | 65 | −167113.82556 | −7.940 | 0.0044 |
| Our DFT code | r2scan+rvv10 | 500 | Re12Co2Au2 | 14.737 | 65 | −167115.56510 | −8.628 | 0.0012 |

Further known sources of error: the choice of spin order or orbital filling.
